# Phonons of Ac3Sn4 in DFT: AcV9Sn2

Calculated with VASP (r²SCAN+rVV10) and phonopy.

## The displacements

| Run | Atom | Displacement (Å) | Energy above the undisplaced cell (meV) | Restoring force over displacement (eV/Å²) | Electronic steps |
| --- | --- | --- | --- | --- | --- |
| 1 | Ac 1 | −0.0178 0.0092 0.0000 | 0.97 | 4.877 | 15 |
| 2 | Ac 1 | 0.0000 0.0000 −0.0200 | 0.88 | 5.275 | 15 |
| 3 | Ac 6 | −0.0112 0.0058 −0.0155 | 1.05 | 4.878 | 40 |
| 4 | Sn 31 | −0.0178 0.0092 0.0000 | 0.74 | 3.696 | 18 |
| 5 | Sn 31 | 0.0000 0.0000 −0.0200 | 0.45 | 2.232 | 17 |
| 6 | Sn 36 | −0.0178 0.0092 0.0000 | 0.78 | 4.275 | 16 |
| 7 | Sn 36 | 0.0000 0.0000 −0.0200 | 1.47 | 5.584 | 16 |
| 8 | Sn 41 | −0.0112 0.0058 −0.0155 | 0.98 | 4.960 | 16 |
| 9 | Ac 1 | 0.0178 −0.0092 0.0000 | 1.00 | 4.918 | 18 |
| 10 | Ac 1 | 0.0000 0.0000 0.0200 | 1.25 | 5.371 | 17 |
| 11 | Ac 6 | 0.0112 −0.0058 0.0155 | 0.90 | 4.820 | 14 |
| 12 | Sn 36 | 0.0178 −0.0092 0.0000 | 0.93 | 4.267 | 16 |
| 13 | Sn 36 | 0.0000 0.0000 0.0200 | 0.76 | 5.580 | 15 |
| 14 | Sn 41 | 0.0112 −0.0058 0.0155 | 1.03 | 5.035 | 40 |
| 15 | Sn 31 | 0.0178 −0.0092 0.0000 | 0.73 | 3.690 | 17 |
| 16 | Sn 31 | 0.0000 0.0000 0.0200 | 0.45 | 2.217 | 18 |

## The run that the report quotes

```
DAV:  10    -0.308042856352E+04    0.21480E-03   -0.27427E-04 14130   0.275E-01    0.168E-02
DAV:  11    -0.308042856555E+04   -0.20311E-05   -0.11685E-04 15270   0.103E-01    0.122E-02
DAV:  12    -0.308042855556E+04    0.99864E-05   -0.39468E-05 11880   0.514E-02    0.974E-03
DAV:  13    -0.308042854906E+04    0.65027E-05   -0.86232E-06  7110   0.259E-02    0.757E-03
DAV:  14    -0.308042854145E+04    0.76085E-05   -0.18491E-06  5475   0.401E-02    0.209E-03
DAV:  15    -0.308042855291E+04   -0.11458E-04   -0.21545E-06  5430   0.204E-02    0.152E-03
DAV:  16    -0.308042855166E+04    0.12481E-05   -0.20832E-06  5325   0.151E-02
   1 F= -.30804286E+04 E0= -.30803494E+04  d E =-.158395E+00
```

```
  FREE ENERGIE OF THE ION-ELECTRON SYSTEM (eV)
  ---------------------------------------------------
  free  energy   TOTEN  =     -3080.42855166 eV

  energy  without entropy=    -3080.27015704  energy(sigma->0) =    -3080.34935435
 POSITION                                       TOTAL-FORCE (eV/Angst)
 -----------------------------------------------------------------------------------
      0.00000      0.00000      0.00000        -0.002957      0.002063     -0.002297
     -4.72644     -0.00000      0.00000         0.002957      0.002063     -0.002297
     -9.45288      0.00000      0.00000         0.000465      0.000612     -0.000483
     -2.36322     -6.12665      0.00000        -0.000000     -0.000641      0.000089
     -7.08966     -6.12665      0.00000        -0.000465      0.000612     -0.000483
     -2.36322    -10.87330     -1.78031         0.000000      0.011622      0.131107
     -7.08966      1.38001     -1.76031        -0.001322      0.007920      0.020815
     -0.00000     -4.74664     -1.76031        -0.001442      0.009731      0.019820
     -4.72644     -4.74664     -1.76031         0.001442      0.009731      0.019820
     -9.45288     -4.74664     -1.76031         0.001322      0.007920      0.020815
     -2.36322     -8.99861     -4.09134         0.000000      0.023485     -0.024786
     -7.08966      3.25469     -4.09134         0.000084      0.005299     -0.000436
     -0.00000     -2.87196     -4.09134        -0.000327      0.003875     -0.000084
     -4.72644     -2.87196     -4.09134         0.000327      0.003875     -0.000084
     -9.45288     -2.87196     -4.09134        -0.000084      0.005299     -0.000436
     -2.36322    -10.87330     -6.42238         0.000000      0.010084     -0.023827
     -7.08966      1.38001     -6.42238        -0.001548      0.010082     -0.021028
     -0.00000     -4.74664     -6.42238        -0.000555      0.009289     -0.019767
     -4.72644     -4.74664     -6.42238         0.000555      0.009289     -0.019767
     -9.45288     -4.74664     -6.42238         0.001548      0.010082     -0.021028
      0.00000      0.00000     -8.18268        -0.000331      0.000433     -0.000177
     -4.72644     -0.00000     -8.18268         0.000331      0.000433     -0.000177
     -9.45288      0.00000     -8.18268         0.000563      0.000243      0.000275
     -2.36322     -6.12665     -8.18268         0.000000      0.000004      0.000574
     -7.08966     -6.12665     -8.18268        -0.000563      0.000243      0.000275
     -4.72644     -7.50666     -9.94299         0.000141     -0.009182      0.020269
     -9.45288      4.74664     -9.94299         0.000038     -0.009341      0.019492
     -2.36322     -1.38001     -9.94299        -0.000000     -0.009775      0.019339
     -7.08966     -1.38001     -9.94299        -0.000038     -0.009341      0.019492
     -0.00000     -7.50667     -9.94299        -0.000141     -0.009182      0.020269
     -4.72644     -9.38135    -12.27403         0.001841     -0.005866     -0.000845
     -9.45288      2.87196    -12.27403        -0.000016     -0.005406      0.000723
     -2.36322     -3.25469    -12.27403        -0.000000     -0.005786      0.001874
     -7.08966     -3.25469    -12.27403         0.000016     -0.005406      0.000723
     -0.00000     -9.38135    -12.27403        -0.001841     -0.005866     -0.000845
     -4.72644     -7.50666    -14.60506         0.000722     -0.008947     -0.019072
     -9.45288      4.74664    -14.60506        -0.001274     -0.006000     -0.023118
     -2.36322     -1.38001    -14.60506        -0.000000     -0.008751     -0.022129
     -7.08966     -1.38001    -14.60506         0.001274     -0.006000     -0.023118
     -0.00000     -7.50667    -14.60506        -0.000722     -0.008947     -0.019072
     -4.72644     -8.27578     -1.58508         0.000037     -0.001333     -0.006161
     -9.45288      3.97753     -1.58508         0.000654      0.001190     -0.006365
     -2.36322     -2.14913     -1.58508         0.000000      0.002671     -0.007394
     -7.08966     -2.14913     -1.58508        -0.000654      0.001190     -0.006365
     -0.00000     -8.27578     -1.58508        -0.000037     -0.001333     -0.006161
     -4.72644      0.48723     -4.09134        -0.016655     -0.024032     -0.014891
     -9.45288      0.48723     -4.09134         0.000174     -0.016015     -0.000388
     -2.36322     -5.63943     -4.09134        -0.000000     -0.013976     -0.000569
     -7.08966     -5.63943     -4.09134        -0.000174     -0.016015     -0.000388
     -0.00000    -11.76608     -4.09134         0.016655     -0.024032     -0.014891
     -4.72644     -8.27578     -6.59760        -0.001937      0.001057      0.004266
     -9.45288      3.97753     -6.59760        -0.000059      0.001363      0.006121
     -2.36322     -2.14913     -6.59760         0.000000      0.000930      0.006722
     -7.08966     -2.14913     -6.59760         0.000059      0.001363      0.006121
     -0.00000     -8.27578     -6.59760         0.001937      0.001057      0.004266
     -2.36322    -10.10418     -9.76777        -0.000000     -0.001603     -0.007800
     -7.08966      2.14913     -9.76777        -0.000475     -0.001373     -0.006779
     -0.00000     -3.97753     -9.76777        -0.000223     -0.001283     -0.006825
     -4.72644     -3.97753     -9.76777         0.000223     -0.001283     -0.006825
     -9.45288     -3.97753     -9.76777         0.000475     -0.001373     -0.006779
     -2.36322     -6.61388    -12.27403         0.000000      0.016656      0.000005
     -7.08966     -6.61388    -12.27403         0.000373      0.016417     -0.000100
     -0.00000     -0.48723    -12.27403        -0.000689      0.015790      0.001870
     -4.72644     -0.48723    -12.27403         0.000689      0.015790      0.001870
     -9.45288     -0.48723    -12.27403        -0.000373      0.016417     -0.000100
     -2.36322    -10.10418    -14.78029        -0.000000     -0.010313     -0.029374
     -7.08966      2.14913    -14.78029        -0.000225     -0.001590      0.005898
     -0.00000     -3.97753    -14.78029         0.000080     -0.002300      0.007354
     -4.72644     -3.97753    -14.78029        -0.000080     -0.002300      0.007354
     -9.45288     -3.97753    -14.78029         0.000225     -0.001590      0.005898
 -----------------------------------------------------------------------------------
    total drift:                               -0.000006      0.000182     -0.000541
```

## Frequencies at the wave vectors that the supercell holds, in THz

(−0.400, −0.200, 0.000): 0.49 0.66 1.37 1.45 1.47 1.49 1.56 1.75 1.77 1.85 1.95 1.97 1.99 2.01 2.06 2.08 2.09 2.24 2.25 2.44 2.56 2.61 2.74 2.92 2.95 3.00 3.04 3.14 3.15 3.30 3.32 3.34 3.45 3.48 3.51 3.65 3.68 3.78 4.02 4.02 4.05 4.05

(−0.200, 0.400, 0.000): 1.14 1.19 1.24 1.49 1.55 1.59 1.72 1.73 1.84 1.86 1.87 1.92 2.12 2.14 2.16 2.26 2.27 2.33 2.35 2.47 2.56 2.58 2.68 2.79 2.90 2.96 3.00 3.03 3.05 3.08 3.16 3.38 3.40 3.52 3.56 3.61 3.68 3.70 4.00 4.00 4.07 4.13
